# The vibrations under pressure: Os5Pd3, polymorph S6

Os5Pd3 is treated as an alloy, with no charges.

Settings, polymorph S6 of Os5Pd3
Our DFT code, 500 eV, 0 K, no spin or spin–orbit coupling; structure and forces: r²SCAN+rVV10
occupations: Gaussian smearing of 0.1 eV; no gap in r²SCAN+rVV10 on the 15×15×1 k-mesh
error bars cover: half the difference between squeezing and stretching; never the functional's error or temperature
not calculated: wave vectors other than Γ, pressures beyond these cells'

Modes at Γ under pressure, polymorph S6 of Os5Pd3: those with the least and the greatest Grüneisen parameter, and the one of highest frequency (one mode can be several of these)
cm⁻¹   symmetry  cm⁻¹ per GPa  Grüneisen
80.3   A″        1.10 ± 0.02   4.24
139.8  A′        0.43 ± 0.02   0.95
230.7  A′        1.32 ± 0.04   1.77
bulk modulus from these cells: 310.5 GPa
modes that soften by more than their error bar: 0 of 45

Wall time and hardware
Our DFT code, r²SCAN+rVV10, the stress and forces of a strained cell: 16 atoms (Cm at rest), 16×17×1 k-points, 500 eV, 11 s (median of 12 runs) on one NVIDIA H100 GPU
Our DFT code, r²SCAN+rVV10, the forces in the squeezed cell: 16 atoms (Cm at rest), 15×15×1 k-points, 500 eV, 4 s (median of 65 runs) on one NVIDIA H100 GPU
Our DFT code, r²SCAN+rVV10, the forces in the stretched cell: 16 atoms (Cm at rest), 15×15×1 k-points, 500 eV, 4 s (median of 65 runs) on one NVIDIA H100 GPU
